# Phonons of Sr2CoCl6 in DFT: Sr6Eu3Mn2CoCl24

Calculated with VASP (r²SCAN+rVV10) and phonopy.

## The displacements

| Run | Atom | Displacement (Å) | Energy above the undisplaced cell (meV) | Restoring force over displacement (eV/Å²) | Electronic steps |
| --- | --- | --- | --- | --- | --- |
| 1 | Cl 1 | −0.0200 0.0000 0.0000 | 0.83 | 3.483 | 51 |
| 2 | Cl 1 | 0.0092 −0.0112 −0.0137 | 0.77 | 4.541 | 51 |
| 3 | Cl 1 | −0.0092 −0.0112 0.0137 | 1.30 | 5.959 | 5 |
| 4 | Cl 9 | −0.0200 0.0000 0.0000 | 0.79 | 4.928 | 5 |
| 5 | Cl 9 | 0.0092 −0.0112 −0.0137 | 0.88 | 3.994 | 5 |
| 6 | Cl 9 | −0.0092 −0.0112 0.0137 | 0.88 | 4.429 | 53 |
| 7 | Cl 17 | −0.0200 0.0000 0.0000 | 0.57 | 3.058 | 50 |
| 8 | Cl 17 | 0.0092 −0.0112 −0.0137 | 0.75 | 3.067 | 52 |
| 9 | Cl 17 | −0.0092 −0.0112 0.0137 | 0.68 | 3.333 | 53 |
| 10 | Co 49 | −0.0200 0.0000 0.0000 | 1.09 | 5.338 | 45 |
| 11 | Co 49 | 0.0092 −0.0112 −0.0137 | 1.48 | 7.058 | 52 |
| 12 | Co 49 | −0.0092 −0.0112 0.0137 | 1.53 | 7.273 | 49 |
| 13 | Sr 57 | −0.0200 0.0000 0.0000 | 0.81 | 3.731 | 46 |
| 14 | Sr 57 | 0.0092 −0.0112 −0.0137 | 0.92 | 4.857 | 5 |
| 15 | Sr 57 | −0.0092 −0.0112 0.0137 | 0.81 | 3.893 | 54 |
| 16 | Cl 1 | 0.0200 0.0000 −0.0000 | 0.67 | 3.607 | 5 |
| 17 | Cl 1 | −0.0092 0.0112 0.0137 | 1.17 | 4.783 | 47 |
| 18 | Cl 1 | 0.0092 0.0112 −0.0137 | 1.12 | 5.749 | 48 |
| 19 | Cl 9 | 0.0200 0.0000 −0.0000 | 1.28 | 5.113 | 53 |
| 20 | Cl 9 | −0.0092 0.0112 0.0137 | 0.77 | 3.943 | 5 |
| 21 | Cl 9 | 0.0092 0.0112 −0.0137 | 0.98 | 4.501 | 5 |
| 22 | Cl 17 | 0.0200 0.0000 −0.0000 | 0.72 | 3.026 | 5 |
| 23 | Cl 17 | −0.0092 0.0112 0.0137 | 0.54 | 3.048 | 5 |
| 24 | Cl 17 | 0.0092 0.0112 −0.0137 | 0.74 | 3.429 | 48 |
| 25 | Sr 57 | 0.0200 0.0000 −0.0000 | 0.79 | 3.876 | 5 |
| 26 | Sr 57 | −0.0092 0.0112 0.0137 | 1.08 | 4.865 | 5 |
| 27 | Sr 57 | 0.0092 0.0112 −0.0137 | 0.83 | 3.954 | 53 |
| 28 | Co 49 | 0.0200 0.0000 −0.0000 | 1.09 | 5.349 | 52 |
| 29 | Co 49 | −0.0092 0.0112 0.0137 | 1.53 | 7.060 | 43 |
| 30 | Co 49 | 0.0092 0.0112 −0.0137 | 1.53 | 7.266 | 54 |

## The run that the report quotes

```
DAV:  37    -0.865055026370E+03   -0.63448E-03   -0.20856E-03  2736   0.445E-01    0.583E-02
DAV:  38    -0.865055396133E+03   -0.36976E-03   -0.24859E-04  2632   0.163E-01    0.420E-02
DAV:  39    -0.865055255147E+03    0.14099E-03   -0.87687E-04  2600   0.494E-01    0.445E-02
DAV:  40    -0.865055555304E+03   -0.30016E-03   -0.44286E-04  2640   0.271E-01    0.400E-02
DAV:  41    -0.865055589915E+03   -0.34611E-04   -0.15478E-04  2400   0.244E-01    0.241E-02
DAV:  42    -0.865055637326E+03   -0.47412E-04   -0.56829E-05  2128   0.940E-02    0.196E-02
DAV:  43    -0.865055635648E+03    0.16783E-05   -0.10391E-05  1408   0.491E-02
   1 F= -.86505564E+03 E0= -.86505564E+03  d E =-.445873E-27  mag=    24.0000
```

```
  FREE ENERGIE OF THE ION-ELECTRON SYSTEM (eV)
  ---------------------------------------------------
  free  energy   TOTEN  =      -865.05563565 eV

  energy  without entropy=     -865.05563565  energy(sigma->0) =     -865.05563565
 POSITION                                       TOTAL-FORCE (eV/Angst)
 -----------------------------------------------------------------------------------
     -8.70592     -7.66185      6.86099         0.005208     -0.003879     -0.007344
    -15.06832     -7.66185      6.87116        -0.006645      0.002397      0.039908
     -2.57035     -7.66185     -2.29469         0.004553     -0.004860     -0.008363
     -8.93276     -7.66185     -2.28451         0.004544     -0.005238     -0.008273
    -12.00054    -11.05707      2.29332         0.006123      0.002215     -0.009315
     -5.63813    -11.05707      2.28315         0.004176      0.004249     -0.007856
    -12.00054     -3.56950      2.29332         0.004001      0.006567     -0.007310
     -5.63813     -3.56950      2.28315         0.005746      0.004904     -0.006608
     -5.23603     -1.23754     -0.46625        -0.009341      0.000361     -0.003487
    -11.59844     -1.23754     -0.45608        -0.013691      0.007384      0.004832
     -5.23603     -8.72510     -0.46625        -0.011330     -0.000027     -0.005091
    -11.59844     -8.72510     -0.45608        -0.011476     -0.001569     -0.004534
     -4.01890     -7.31329     -6.84064        -0.016736      0.010600      0.059727
      2.34351     -7.31329     -6.85081        -0.003821      0.004381      0.007640
    -10.15446     -7.31329      2.31503        -0.004720      0.003500      0.007763
     -3.79205     -7.31329      2.30486        -0.004679      0.004709      0.007443
     -4.18321     -5.26061     -0.48406        -0.004413      0.003131      0.001353
    -10.54561     -5.26061     -0.47389        -0.005352      0.001666      0.001875
     -4.18321    -12.74818     -0.48406        -0.003434      0.003667      0.002695
    -10.54561    -12.74818     -0.47389        -0.011372      0.016223      0.008290
     -0.72427     -3.91806     -2.27298        -0.004621     -0.004451      0.007907
     -7.08668     -3.91806     -2.26281        -0.002486     -0.005747      0.006311
     -0.72427    -11.40563     -2.27298        -0.003738     -0.005354      0.009225
     -7.08668    -11.40563     -2.26281        -0.004861     -0.003215      0.007858
     -8.30381     -9.99381      4.11158        -0.012675     -0.000702     -0.004979
    -14.66622     -9.99381      4.12175        -0.010063     -0.001129     -0.006072
     -2.16825     -9.99381     -5.04409        -0.012514      0.000646     -0.003271
     -8.53066     -9.99381     -5.03392        -0.011415      0.000760     -0.004657
     -1.11542     -5.97074     -5.06190        -0.005754     -0.004747      0.000905
     -7.47783     -5.97074     -5.05173        -0.003357     -0.005465      0.000572
     -7.25099     -5.97074      4.09377        -0.004235     -0.002689      0.002432
    -13.61339     -5.97074      4.10395        -0.003666     -0.000928      0.000204
     -7.48878    -13.73760      0.48660         0.008786      0.007032      0.013340
     -1.12637    -13.73760      0.47643         0.013683      0.000931      0.004695
     -7.48878     -6.25003      0.48660         0.011641     -0.000683      0.004064
     -1.12637     -6.25003      0.47643         0.011366     -0.000441      0.004330
     -8.54161     -9.71452      0.50440         0.003839     -0.005896     -0.001747
     -2.17920     -9.71452      0.49423         0.004636     -0.003703     -0.001927
     -8.54161     -2.22695      0.50440        -0.002204      0.008566      0.004978
     -2.17920     -2.22695      0.49423         0.004310     -0.003020     -0.001244
     -4.42100     -4.98132     -4.09124         0.012114     -0.001967      0.002372
      1.94141     -4.98132     -4.10141         0.010941     -0.001499      0.003146
    -10.55656     -4.98132      5.06443         0.011984      0.001133      0.004739
     -4.19416     -4.98132      5.05426         0.010986      0.001746      0.006415
    -11.60939     -9.00440      5.08224         0.005278      0.002460     -0.002572
     -5.24698     -9.00440      5.07207         0.001705      0.002800     -0.002876
     -5.47382     -9.00440     -4.07343         0.005007      0.005092     -0.003402
      0.88858     -9.00440     -4.08360         0.004638      0.002862     -0.001165
     -3.41725     -7.47633     -9.12667         0.040142     -0.062864     -0.127185
     -3.18120      0.00000      0.00509        -0.002186     -0.001724     -0.000808
     -9.54361     -7.48757      0.01526         0.000150      0.002082      0.000497
     -3.18120     -7.48757      0.00509        -0.000389      0.000605      0.001170
     -6.47583     -3.74378     -4.56258        -0.002194      0.002474      0.002773
     -0.11342     -3.74378     -4.57275         0.001175      0.001794      0.000460
    -12.61139     -3.74378      4.59309        -0.001143     -0.003078     -0.000660
     -6.24899     -3.74378      4.58292         0.001403     -0.000644     -0.001718
     -3.49423     -2.92728     -2.23102        -0.000535     -0.002321     -0.000083
     -9.85663     -2.92728     -2.22085         0.008266      0.009017      0.005240
     -3.49423    -10.41485     -2.23102         0.000839     -0.004942     -0.000956
     -9.85663    -10.41485     -2.22085         0.002915     -0.000499     -0.005471
     -6.16280     -6.67106     -2.32648        -0.001824     -0.002536      0.003265
      0.19960     -6.67106     -2.33665         0.000035     -0.003754      0.002537
    -12.29837     -6.67106      6.82919        -0.010828     -0.010545      0.001835
     -5.93596     -6.67106      6.81902        -0.001035     -0.008274     -0.002419
     -6.56201     -8.30407      2.34682         0.001517      0.005297     -0.001028
    -12.92441     -8.30407      2.35699        -0.000052      0.005378      0.000654
     -0.42644     -8.30407     -6.80885         0.002909     -0.001086     -0.007610
     -6.78885     -8.30407     -6.79868        -0.009626     -0.001254     -0.001804
     -9.23059    -12.04785      2.25136         0.005094      0.017154      0.007293
     -2.86818    -12.04785      2.24119        -0.001422      0.004658      0.001949
     -9.23059     -4.56029      2.25136         0.001289      0.008579     -0.002629
     -2.86818     -4.56029      2.24119        -0.001166      0.003711      0.001767
 -----------------------------------------------------------------------------------
    total drift:                                0.000484     -0.000378     -0.003472
```

## Frequencies at the wave vectors that the supercell holds, in THz

(0.500, 0.000, 0.500): 1.25 1.54 1.66 1.70 1.79 2.10 2.14 2.27 2.28 2.43 2.76 2.91 3.06 3.06 3.18 3.20 3.35 3.80 3.86 3.88 3.99 4.32 4.34 4.48 4.57 4.62 4.63 4.80 4.81 4.94 5.00 5.05 5.11 5.21 5.32 5.47 5.54 5.65 5.92 5.99 6.06 6.08 6.25 6.26 6.47 6.62 6.92 6.95 7.22 7.28 7.57 7.60 8.03 8.05

(0.000, 0.500, 0.500): 1.35 1.35 1.68 1.68 1.78 1.78 2.30 2.30 2.66 2.66 2.96 2.96 3.03 3.03 3.20 3.20 3.40 3.40 3.54 3.54 4.04 4.04 4.24 4.24 4.56 4.56 4.67 4.67 4.83 4.83 4.87 4.87 5.37 5.37 5.53 5.53 5.79 5.79 5.80 5.80 6.19 6.19 6.29 6.29 6.76 6.76 6.93 6.93 7.00 7.00 7.59 7.59 8.26 8.26

(0.500, 0.500, 0.000): 1.53 1.53 1.58 1.58 1.95 1.95 2.14 2.14 2.39 2.39 2.61 2.61 2.83 2.83 3.16 3.16 3.61 3.61 3.81 3.81 4.12 4.12 4.45 4.45 4.51 4.51 4.72 4.72 4.87 4.87 5.09 5.09 5.24 5.24 5.58 5.58 5.73 5.73 5.94 5.94 6.22 6.22 6.25 6.25 6.72 6.72 6.80 6.80 7.20 7.20 7.57 7.57 7.95 7.95

Further known sources of error: the phonons' missing dipole–dipole term.
